# The study of self-trapping for S21: Zr5Po4F12

Its other runs
| Program | Run | Functional | Cutoff or basis | Atoms | k-mesh | Energy (eV) | Levels round the gap (eV) |
| --- | --- | --- | --- | --- | --- | --- | --- |
| VASP | supercell | pbesol | 300 eV | 126 | one point | −841.37076 | 4.611 4.775 5.278 5.466 |
| VASP | supercell | r2scan+rvv10 | 420 eV | 126 | one point | −2676.01857 | 4.399 4.578 5.322 5.527 |
| VASP | supercell distorted for a carrier | pbesol | 300 eV | 126 | one point | −840.83827 | 4.813 5.077 5.322 5.500 |
| VASP | supercell distorted for a carrier | pbesol | 300 eV | 126 | one point | −841.02294 | 4.665 4.896 5.329 5.494 |
| VASP | supercell distorted for a carrier | pbesol | 300 eV | 126 | one point | −840.97149 | 4.673 4.755 5.307 5.472 |
| VASP | supercell distorted for a carrier | pbesol | 300 eV | 126 | one point | −840.94436 | 4.679 4.943 5.288 5.479 |
| VASP | supercell distorted for a carrier | pbesol | 300 eV | 126 | one point | −841.09896 | 4.654 4.859 5.318 5.491 |
| VASP | supercell distorted for a carrier | pbesol | 300 eV | 126 | one point | −841.08748 | 4.818 5.061 5.332 5.515 |
| VASP | supercell distorted for a carrier | r2scan+rvv10 | 420 eV | 126 | one point | −2675.67797 | 4.614 4.947 5.359 5.540 |
| VASP | supercell distorted for a carrier | r2scan+rvv10 | 420 eV | 126 | one point | −2675.69514 | 4.613 4.930 5.357 5.537 |
| VASP | supercell | pbesol | 300 eV | 126 | one point | −841.36387 | 4.608 4.776 5.279 5.466 |
| VASP | supercell | pbesol | 300 eV | 126 | one point | −841.36679 | 4.612 4.780 5.280 5.467 |
| VASP | supercell distorted for a carrier | r2scan+rvv10 | 420 eV | 126 | one point | −2675.60019 | 4.437 4.820 5.349 5.540 |
